# Thermal conductivity of the lattice: Na4Tl2Zn12Ag3Hg3Au36, polymorph F1 (part 2 of 2)

Calculated in a learned interatomic potential, except where DFT or a functional is named. The DFT runs are in VASP (r²SCAN+rVV10).

The nominal charges in Na4Tl2Zn12Ag3Hg3Au36 are Na +1, Tl +1, Zn +2, Ag +1, Hg +1 and Au -1.

## Ordering F1-554

The structure (60 atoms in the primitive cell) is at rest in the potential, and its harmonic constants come from a supercell of 2700 atoms.

### How anharmonic it is

Six supercells were drawn at each temperature from the harmonic phonons' own distribution of displacements, with zero-point motion and without modes under 0.3 THz. The measure is the rms of the force that the harmonic constants miss, over the rms of the whole force. The test's supercell is smaller than the phonons', and has harmonic constants of its own. Perturbation theory is taken here to be rough where that passes 0.4.

| T (K) | All atoms | Na | Ag | Hg | Zn | Au | Tl |
| --- | --- | --- | --- | --- | --- | --- | --- |
| 100 | 0.197 | 0.127 | 0.213 | 0.209 | 0.186 | 0.205 | 0.180 |
| 300 | 0.334 | 0.223 | 0.347 | 0.328 | 0.322 | 0.346 | 0.284 |
| 600 | 0.452 | 0.320 | 0.379 | 0.509 | 0.436 | 0.464 | 0.431 |

### Third-order force constants

Each atom of the primitive cell was moved by ±0.03 Å along each axis, together with each atom within 5.63 Å of it, in a supercell of 120 atoms. That took 99,720 supercells. From the force F on a third atom, Φ = −[F(+,+) − F(+,−) − F(−,+) + F(−,−)]/(4h²), where h is the step. The constants were kept for the 66,354 ordered sets of three atoms, the first in the primitive cell, that all lie within that range of one another. They should not depend on the order of the three, and averaging over the orders changed them by 1.28%. They should also sum to zero over any one atom, since moving the whole crystal costs nothing. The cut-off breaks that rule slightly, and restoring it changed them by 1.37%.

### Widths

A mode decays into two others, or merges with one, at a rate given by the golden rule, and its width is that rate over 2π. The sum runs over a mesh of 64 wave vectors, of which 36 are distinct, with tetrahedra for the conservation of energy. Natural isotopes add a width that doesn't depend on temperature. Widths here are full widths in THz, and a lifetime is τ = 1/(2π × width). These are the optical modes at Γ. The rule fails for a mode that is wider than its frequency, and overstates the isotopes' width in a flat branch. No separate long-range electric term is added to the phonons, so the splitting of longitudinal from transverse optical modes is missing at Γ and rough near it.

| Mode | THz | Width at 100 K | 300 K | 600 K | From isotopes | Lifetime at 300 K (ps) |
| --- | --- | --- | --- | --- | --- | --- |
| 4 | 0.92 | 0.0223 | 0.0729 | 0.1472 | 0.0000 | 2.18 |
| 5 | 0.98 | 0.0221 | 0.0722 | 0.1456 | 0.0000 | 2.20 |
| 6 | 1.01 | 0.0222 | 0.0742 | 0.1501 | 0.0000 | 2.14 |
| 7 | 1.09 | 0.0164 | 0.0542 | 0.1094 | 0.0000 | 2.94 |
| 8 | 1.18 | 0.0238 | 0.0782 | 0.1577 | 0.0000 | 2.04 |
| 9 | 1.21 | 0.0190 | 0.0636 | 0.1286 | 0.0000 | 2.50 |
| 10 | 1.24 | 0.0196 | 0.0655 | 0.1323 | 0.0000 | 2.43 |
| 11 | 1.26 | 0.0234 | 0.0771 | 0.1557 | 0.0000 | 2.06 |
| 12 | 1.26 | 0.0237 | 0.0783 | 0.1580 | 0.0000 | 2.03 |
| 13 | 1.28 | 0.0216 | 0.0717 | 0.1448 | 0.0000 | 2.22 |
| 14 | 1.31 | 0.0229 | 0.0753 | 0.1520 | 0.0000 | 2.11 |
| 15 | 1.34 | 0.0201 | 0.0672 | 0.1358 | 0.0000 | 2.37 |
| 16 | 1.35 | 0.0213 | 0.0696 | 0.1405 | 0.0000 | 2.29 |
| 17 | 1.37 | 0.0197 | 0.0650 | 0.1313 | 0.0000 | 2.45 |
| 18 | 1.41 | 0.0215 | 0.0714 | 0.1443 | 0.0000 | 2.23 |
| 19 | 1.42 | 0.0208 | 0.0687 | 0.1387 | 0.0000 | 2.32 |
| 20 | 1.43 | 0.0203 | 0.0677 | 0.1369 | 0.0000 | 2.35 |
| 21 | 1.45 | 0.0198 | 0.0651 | 0.1314 | 0.0000 | 2.44 |
| 22 | 1.48 | 0.0185 | 0.0619 | 0.1252 | 0.0000 | 2.57 |
| 23 | 1.49 | 0.0185 | 0.0626 | 0.1267 | 0.0000 | 2.54 |
| 24 | 1.52 | 0.0172 | 0.0570 | 0.1152 | 0.0000 | 2.79 |
| 25 | 1.53 | 0.0193 | 0.0638 | 0.1287 | 0.0000 | 2.50 |
| 26 | 1.56 | 0.0199 | 0.0660 | 0.1333 | 0.0000 | 2.41 |
| 27 | 1.58 | 0.0215 | 0.0718 | 0.1450 | 0.0000 | 2.22 |
| 28 | 1.59 | 0.0189 | 0.0628 | 0.1268 | 0.0000 | 2.53 |
| 29 | 1.60 | 0.0215 | 0.0717 | 0.1450 | 0.0000 | 2.22 |
| 30 | 1.61 | 0.0187 | 0.0622 | 0.1256 | 0.0000 | 2.56 |
| 31 | 1.63 | 0.0186 | 0.0622 | 0.1259 | 0.0000 | 2.56 |
| 32 | 1.63 | 0.0211 | 0.0698 | 0.1410 | 0.0000 | 2.28 |
| 33 | 1.66 | 0.0207 | 0.0684 | 0.1381 | 0.0000 | 2.33 |
| 34 | 1.67 | 0.0201 | 0.0668 | 0.1350 | 0.0000 | 2.38 |
| 35 | 1.68 | 0.0197 | 0.0653 | 0.1318 | 0.0000 | 2.44 |
| 36 | 1.72 | 0.0223 | 0.0750 | 0.1517 | 0.0000 | 2.12 |
| 37 | 1.73 | 0.0191 | 0.0636 | 0.1284 | 0.0000 | 2.50 |
| 38 | 1.74 | 0.0215 | 0.0711 | 0.1436 | 0.0000 | 2.24 |
| 39 | 1.76 | 0.0203 | 0.0674 | 0.1363 | 0.0000 | 2.36 |
| 40 | 1.77 | 0.0210 | 0.0698 | 0.1411 | 0.0000 | 2.28 |
| 41 | 1.79 | 0.0221 | 0.0732 | 0.1479 | 0.0000 | 2.17 |
| 42 | 1.80 | 0.0232 | 0.0767 | 0.1550 | 0.0000 | 2.07 |
| 43 | 1.82 | 0.0204 | 0.0676 | 0.1365 | 0.0000 | 2.36 |
| 44 | 1.83 | 0.0210 | 0.0696 | 0.1407 | 0.0000 | 2.29 |
| 45 | 1.84 | 0.0218 | 0.0722 | 0.1458 | 0.0000 | 2.20 |
| 46 | 1.86 | 0.0203 | 0.0677 | 0.1368 | 0.0000 | 2.35 |
| 47 | 1.86 | 0.0210 | 0.0694 | 0.1402 | 0.0000 | 2.29 |
| 48 | 1.89 | 0.0204 | 0.0682 | 0.1378 | 0.0000 | 2.33 |
| 49 | 1.90 | 0.0207 | 0.0682 | 0.1376 | 0.0000 | 2.33 |
| 50 | 1.91 | 0.0228 | 0.0760 | 0.1536 | 0.0000 | 2.09 |
| 51 | 1.93 | 0.0223 | 0.0741 | 0.1498 | 0.0000 | 2.15 |
| 52 | 1.94 | 0.0228 | 0.0755 | 0.1525 | 0.0000 | 2.11 |
| 53 | 1.95 | 0.0215 | 0.0710 | 0.1435 | 0.0000 | 2.24 |
| 54 | 1.97 | 0.0260 | 0.0868 | 0.1754 | 0.0000 | 1.83 |
| 55 | 1.99 | 0.0261 | 0.0865 | 0.1748 | 0.0000 | 1.84 |
| 56 | 2.01 | 0.0282 | 0.0938 | 0.1895 | 0.0000 | 1.70 |
| 57 | 2.03 | 0.0249 | 0.0821 | 0.1659 | 0.0000 | 1.94 |
| 58 | 2.04 | 0.0231 | 0.0759 | 0.1532 | 0.0001 | 2.10 |
| 59 | 2.06 | 0.0247 | 0.0814 | 0.1642 | 0.0000 | 1.96 |
| 60 | 2.10 | 0.0215 | 0.0707 | 0.1427 | 0.0000 | 2.25 |
| 61 | 2.10 | 0.0254 | 0.0836 | 0.1688 | 0.0001 | 1.90 |
| 62 | 2.13 | 0.0255 | 0.0830 | 0.1674 | 0.0001 | 1.92 |
| 63 | 2.15 | 0.0240 | 0.0785 | 0.1585 | 0.0000 | 2.03 |
| 64 | 2.21 | 0.0284 | 0.0914 | 0.1841 | 0.0000 | 1.74 |
| 65 | 2.22 | 0.0298 | 0.0956 | 0.1926 | 0.0000 | 1.66 |
| 66 | 2.23 | 0.0293 | 0.0950 | 0.1915 | 0.0000 | 1.67 |
| 67 | 2.26 | 0.0279 | 0.0902 | 0.1819 | 0.0001 | 1.76 |
| 68 | 2.27 | 0.0266 | 0.0860 | 0.1734 | 0.0001 | 1.85 |
| 69 | 2.29 | 0.0273 | 0.0879 | 0.1772 | 0.0001 | 1.81 |
| 70 | 2.30 | 0.0311 | 0.0995 | 0.2004 | 0.0000 | 1.60 |
| 71 | 2.31 | 0.0299 | 0.0962 | 0.1937 | 0.0001 | 1.65 |
| 72 | 2.34 | 0.0288 | 0.0925 | 0.1863 | 0.0001 | 1.72 |
| 73 | 2.36 | 0.0254 | 0.0816 | 0.1644 | 0.0000 | 1.95 |
| 74 | 2.39 | 0.0288 | 0.0923 | 0.1860 | 0.0001 | 1.72 |
| 75 | 2.40 | 0.0305 | 0.0978 | 0.1969 | 0.0001 | 1.63 |
| 76 | 2.42 | 0.0300 | 0.0955 | 0.1922 | 0.0000 | 1.67 |
| 77 | 2.43 | 0.0344 | 0.1090 | 0.2192 | 0.0001 | 1.46 |
| 78 | 2.47 | 0.0278 | 0.0908 | 0.1831 | 0.0000 | 1.75 |
| 79 | 2.50 | 0.0279 | 0.0914 | 0.1845 | 0.0000 | 1.74 |
| 80 | 2.52 | 0.0328 | 0.1034 | 0.2079 | 0.0001 | 1.54 |
| 81 | 2.54 | 0.0381 | 0.1201 | 0.2414 | 0.0001 | 1.32 |
| 82 | 2.56 | 0.0358 | 0.1123 | 0.2258 | 0.0000 | 1.42 |
| 83 | 2.58 | 0.0361 | 0.1139 | 0.2290 | 0.0001 | 1.40 |
| 84 | 2.59 | 0.0340 | 0.1070 | 0.2150 | 0.0001 | 1.49 |
| 85 | 2.61 | 0.0354 | 0.1106 | 0.2222 | 0.0001 | 1.44 |
| 86 | 2.62 | 0.0368 | 0.1153 | 0.2317 | 0.0002 | 1.38 |
| 87 | 2.64 | 0.0342 | 0.1082 | 0.2176 | 0.0002 | 1.47 |
| 88 | 2.66 | 0.0391 | 0.1234 | 0.2481 | 0.0001 | 1.29 |
| 89 | 2.68 | 0.0356 | 0.1117 | 0.2244 | 0.0001 | 1.42 |
| 90 | 2.70 | 0.0403 | 0.1266 | 0.2544 | 0.0002 | 1.26 |
| 91 | 2.71 | 0.0349 | 0.1081 | 0.2170 | 0.0001 | 1.47 |
| 92 | 2.75 | 0.0423 | 0.1307 | 0.2623 | 0.0001 | 1.22 |
| 93 | 2.77 | 0.0436 | 0.1349 | 0.2708 | 0.0001 | 1.18 |
| 94 | 2.80 | 0.0444 | 0.1395 | 0.2804 | 0.0001 | 1.14 |
| 95 | 2.81 | 0.0492 | 0.1529 | 0.3070 | 0.0001 | 1.04 |
| 96 | 2.83 | 0.0411 | 0.1281 | 0.2572 | 0.0001 | 1.24 |
| 97 | 2.87 | 0.0431 | 0.1333 | 0.2675 | 0.0001 | 1.19 |
| 98 | 2.89 | 0.0513 | 0.1569 | 0.3146 | 0.0001 | 1.01 |
| 99 | 2.95 | 0.0537 | 0.1635 | 0.3275 | 0.0001 | 0.973 |
| 100 | 2.96 | 0.0539 | 0.1664 | 0.3340 | 0.0001 | 0.956 |
| 101 | 3.00 | 0.0617 | 0.1874 | 0.3754 | 0.0002 | 0.848 |
| 102 | 3.05 | 0.0519 | 0.1569 | 0.3141 | 0.0001 | 1.01 |
| 103 | 3.07 | 0.0570 | 0.1730 | 0.3464 | 0.0001 | 0.920 |
| 104 | 3.09 | 0.0591 | 0.1788 | 0.3580 | 0.0002 | 0.889 |
| 105 | 3.12 | 0.0633 | 0.1899 | 0.3800 | 0.0002 | 0.837 |
| 106 | 3.13 | 0.0618 | 0.1873 | 0.3751 | 0.0002 | 0.849 |
| 107 | 3.17 | 0.0638 | 0.1915 | 0.3831 | 0.0001 | 0.831 |
| 108 | 3.19 | 0.0598 | 0.1811 | 0.3628 | 0.0002 | 0.878 |
| 109 | 3.22 | 0.0862 | 0.2556 | 0.5108 | 0.0001 | 0.622 |
| 110 | 3.24 | 0.0758 | 0.2270 | 0.4542 | 0.0002 | 0.700 |
| 111 | 3.26 | 0.0829 | 0.2477 | 0.4954 | 0.0002 | 0.642 |
| 112 | 3.29 | 0.0774 | 0.2303 | 0.4604 | 0.0002 | 0.691 |
| 113 | 3.32 | 0.0772 | 0.2312 | 0.4625 | 0.0003 | 0.688 |
| 114 | 3.35 | 0.0899 | 0.2681 | 0.5361 | 0.0003 | 0.593 |
| 115 | 3.37 | 0.0876 | 0.2613 | 0.5225 | 0.0002 | 0.609 |
| 116 | 3.43 | 0.0839 | 0.2474 | 0.4940 | 0.0002 | 0.643 |
| 117 | 3.45 | 0.1007 | 0.2999 | 0.5997 | 0.0004 | 0.530 |
| 118 | 3.49 | 0.0919 | 0.2729 | 0.5455 | 0.0003 | 0.582 |
| 119 | 3.52 | 0.0921 | 0.2711 | 0.5413 | 0.0002 | 0.587 |
| 120 | 3.53 | 0.1015 | 0.2950 | 0.5883 | 0.0001 | 0.539 |
| 121 | 3.57 | 0.0937 | 0.2748 | 0.5486 | 0.0001 | 0.579 |
| 122 | 3.63 | 0.0926 | 0.2689 | 0.5362 | 0.0002 | 0.591 |
| 123 | 3.65 | 0.1053 | 0.3067 | 0.6118 | 0.0001 | 0.519 |
| 124 | 3.80 | 0.0947 | 0.2739 | 0.5459 | 0.0021 | 0.577 |
| 125 | 3.83 | 0.1152 | 0.3626 | 0.7290 | 0.0069 | 0.431 |
| 126 | 3.84 | 0.0897 | 0.2601 | 0.5185 | 0.0015 | 0.608 |
| 127 | 3.87 | 0.1306 | 0.4092 | 0.8223 | 0.0070 | 0.382 |
| 128 | 3.93 | 0.0873 | 0.2534 | 0.5052 | 0.0023 | 0.622 |
| 129 | 3.97 | 0.0981 | 0.2841 | 0.5663 | 0.0007 | 0.559 |
| 130 | 4.06 | 0.0951 | 0.2718 | 0.5411 | 0.0052 | 0.575 |
| 131 | 4.14 | 0.0892 | 0.2535 | 0.5044 | 0.0024 | 0.622 |
| 132 | 4.19 | 0.0851 | 0.2426 | 0.4827 | 0.0033 | 0.647 |
| 133 | 4.27 | 0.0826 | 0.2385 | 0.4752 | 0.0028 | 0.660 |
| 134 | 4.32 | 0.0911 | 0.2636 | 0.5255 | 0.0065 | 0.589 |
| 135 | 4.34 | 0.0894 | 0.2579 | 0.5139 | 0.0018 | 0.613 |
| 136 | 4.38 | 0.0854 | 0.2454 | 0.4889 | 0.0125 | 0.617 |
| 137 | 4.40 | 0.0886 | 0.2536 | 0.5049 | 0.0116 | 0.600 |
| 138 | 4.40 | 0.0905 | 0.2603 | 0.5185 | 0.0064 | 0.597 |
| 139 | 4.44 | 0.0890 | 0.2555 | 0.5090 | 0.0059 | 0.609 |
| 140 | 4.45 | 0.0858 | 0.2451 | 0.4878 | 0.0129 | 0.617 |
| 141 | 4.48 | 0.0782 | 0.2226 | 0.4430 | 0.0144 | 0.672 |
| 142 | 4.64 | 0.0945 | 0.2679 | 0.5327 | 0.0122 | 0.568 |
| 143 | 4.66 | 0.0880 | 0.2486 | 0.4943 | 0.0255 | 0.581 |
| 144 | 4.69 | 0.0845 | 0.2373 | 0.4715 | 0.0091 | 0.646 |
| 145 | 4.76 | 0.0666 | 0.1866 | 0.3706 | 0.0155 | 0.788 |
| 146 | 4.79 | 0.0636 | 0.1777 | 0.3530 | 0.0340 | 0.752 |
| 147 | 4.82 | 0.0603 | 0.1685 | 0.3347 | 0.0017 | 0.935 |
| 148 | 4.91 | 0.0755 | 0.2098 | 0.4163 | 0.0140 | 0.711 |
| 149 | 4.93 | 0.0704 | 0.1956 | 0.3882 | 0.0286 | 0.710 |
| 150 | 4.97 | 0.0721 | 0.2003 | 0.3975 | 0.0071 | 0.767 |
| 151 | 5.00 | 0.0657 | 0.1823 | 0.3618 | 0.0462 | 0.696 |
| 152 | 5.03 | 0.0629 | 0.1746 | 0.3465 | 0.0155 | 0.837 |
| 153 | 5.04 | 0.0683 | 0.1893 | 0.3756 | 0.0185 | 0.766 |
| 154 | 5.07 | 0.0649 | 0.1801 | 0.3575 | 0.0000 | 0.884 |
| 155 | 5.08 | 0.0693 | 0.1916 | 0.3800 | 0.0252 | 0.734 |
| 156 | 5.12 | 0.0681 | 0.1883 | 0.3736 | 0.0396 | 0.698 |
| 157 | 5.15 | 0.0778 | 0.2148 | 0.4259 | 0.0032 | 0.730 |
| 158 | 5.17 | 0.0728 | 0.2006 | 0.3977 | 0.0116 | 0.750 |
| 159 | 5.23 | 0.0735 | 0.2038 | 0.4045 | 0.1693 | 0.426 |
| 160 | 5.26 | 0.0794 | 0.2210 | 0.4386 | 0.0535 | 0.580 |
| 161 | 5.28 | 0.0815 | 0.2280 | 0.4528 | 0.0219 | 0.637 |
| 162 | 5.29 | 0.0869 | 0.2437 | 0.4843 | 0.0259 | 0.590 |
| 163 | 5.31 | 0.0798 | 0.2231 | 0.4432 | 0.0042 | 0.700 |
| 164 | 5.34 | 0.0963 | 0.2680 | 0.5321 | 0.0413 | 0.514 |
| 165 | 5.35 | 0.0826 | 0.2435 | 0.4865 | 0.0204 | 0.603 |
| 166 | 5.36 | 0.0726 | 0.2186 | 0.4379 | 0.0126 | 0.688 |
| 167 | 5.42 | 0.0862 | 0.2498 | 0.4982 | 0.0660 | 0.504 |
| 168 | 5.48 | 0.1065 | 0.2918 | 0.5782 | 0.0522 | 0.463 |
| 169 | 5.51 | 0.0722 | 0.1979 | 0.3921 | 0.0076 | 0.775 |
| 170 | 5.54 | 0.0734 | 0.2011 | 0.3985 | 0.0000 | 0.791 |
| 171 | 6.30 | 0.0321 | 0.0955 | 0.1909 | 0.0001 | 1.67 |
| 172 | 6.36 | 0.0305 | 0.0913 | 0.1826 | 0.0000 | 1.74 |
| 173 | 6.66 | 0.0377 | 0.1049 | 0.2081 | 0.0000 | 1.52 |
| 174 | 6.76 | 0.0430 | 0.1174 | 0.2324 | 0.0000 | 1.36 |
| 175 | 6.92 | 0.0314 | 0.0860 | 0.1703 | 0.0004 | 1.84 |
| 176 | 6.97 | 0.0299 | 0.0812 | 0.1607 | 0.0014 | 1.93 |
| 177 | 7.30 | 0.0356 | 0.0942 | 0.1859 | 0.0000 | 1.69 |
| 178 | 7.31 | 0.0363 | 0.0962 | 0.1899 | 0.0001 | 1.65 |
| 179 | 7.35 | 0.0400 | 0.1059 | 0.2089 | 0.0011 | 1.49 |
| 180 | 7.45 | 0.0528 | 0.1384 | 0.2726 | 0.0004 | 1.15 |

Over the whole mesh at 300 K, with the branches numbered by frequency and the means weighted by heat capacity:

| Branch | Mean THz | Heat capacity (kJ/(m³ K)) | Mean speed (km/s) | Mean width (THz) | Particle conductivity (mW/(m K)) |
| --- | --- | --- | --- | --- | --- |
| 1 | 0.55 | 13.5 | 1.126 | 0.0271 | 51.9 |
| 2 | 0.64 | 13.5 | 1.024 | 0.0292 | 46.1 |
| 3 | 0.79 | 13.5 | 0.870 | 0.0414 | 36.0 |
| 4 | 0.88 | 13.7 | 0.650 | 0.0468 | 13.5 |
| 5 | 0.96 | 13.7 | 0.720 | 0.0534 | 17.8 |
| 6 | 1.03 | 13.7 | 0.491 | 0.0565 | 4.4 |
| 7 | 1.08 | 13.7 | 0.523 | 0.0554 | 6.2 |
| 8 | 1.12 | 13.7 | 0.549 | 0.0576 | 11.8 |
| 9 | 1.17 | 13.7 | 0.384 | 0.0601 | 2.4 |
| 10 | 1.21 | 13.7 | 0.361 | 0.0624 | 2.2 |
| 11 | 1.24 | 13.7 | 0.329 | 0.0651 | 2.0 |
| 12 | 1.28 | 13.7 | 0.278 | 0.0659 | 1.4 |
| 13 | 1.30 | 13.7 | 0.271 | 0.0673 | 1.1 |
| 14 | 1.33 | 13.7 | 0.294 | 0.0666 | 1.3 |
| 15 | 1.35 | 13.7 | 0.266 | 0.0688 | 1.0 |
| 16 | 1.38 | 13.7 | 0.246 | 0.0688 | 0.9 |
| 17 | 1.41 | 13.7 | 0.212 | 0.0685 | 0.6 |
| 18 | 1.43 | 13.7 | 0.237 | 0.0684 | 0.9 |
| 19 | 1.45 | 13.7 | 0.184 | 0.0695 | 0.5 |
| 20 | 1.47 | 13.7 | 0.208 | 0.0692 | 0.6 |
| 21 | 1.49 | 13.7 | 0.192 | 0.0679 | 0.6 |
| 22 | 1.51 | 13.7 | 0.179 | 0.0680 | 0.5 |
| 23 | 1.53 | 13.7 | 0.190 | 0.0693 | 0.5 |
| 24 | 1.55 | 13.7 | 0.172 | 0.0687 | 0.5 |
| 25 | 1.56 | 13.7 | 0.196 | 0.0687 | 0.7 |
| 26 | 1.58 | 13.7 | 0.190 | 0.0680 | 0.5 |
| 27 | 1.60 | 13.7 | 0.204 | 0.0678 | 0.6 |
| 28 | 1.61 | 13.7 | 0.215 | 0.0675 | 0.8 |
| 29 | 1.63 | 13.7 | 0.161 | 0.0676 | 0.5 |
| 30 | 1.64 | 13.7 | 0.151 | 0.0679 | 0.4 |
| 31 | 1.66 | 13.7 | 0.156 | 0.0678 | 0.4 |
| 32 | 1.67 | 13.7 | 0.172 | 0.0679 | 0.4 |
| 33 | 1.68 | 13.7 | 0.165 | 0.0689 | 0.4 |
| 34 | 1.70 | 13.7 | 0.162 | 0.0683 | 0.4 |
| 35 | 1.71 | 13.7 | 0.133 | 0.0679 | 0.3 |
| 36 | 1.73 | 13.7 | 0.139 | 0.0676 | 0.3 |
| 37 | 1.74 | 13.7 | 0.159 | 0.0676 | 0.4 |
| 38 | 1.75 | 13.7 | 0.141 | 0.0688 | 0.3 |
| 39 | 1.77 | 13.7 | 0.156 | 0.0677 | 0.4 |
| 40 | 1.78 | 13.7 | 0.128 | 0.0694 | 0.2 |
| 41 | 1.80 | 13.7 | 0.124 | 0.0685 | 0.3 |
| 42 | 1.81 | 13.7 | 0.112 | 0.0692 | 0.2 |
| 43 | 1.82 | 13.7 | 0.149 | 0.0691 | 0.3 |
| 44 | 1.84 | 13.7 | 0.142 | 0.0702 | 0.3 |
| 45 | 1.85 | 13.7 | 0.135 | 0.0707 | 0.3 |
| 46 | 1.86 | 13.7 | 0.145 | 0.0715 | 0.3 |
| 47 | 1.88 | 13.7 | 0.124 | 0.0732 | 0.2 |
| 48 | 1.89 | 13.7 | 0.149 | 0.0728 | 0.3 |
| 49 | 1.91 | 13.7 | 0.130 | 0.0736 | 0.2 |
| 50 | 1.92 | 13.7 | 0.147 | 0.0762 | 0.3 |
| 51 | 1.93 | 13.6 | 0.149 | 0.0765 | 0.3 |
| 52 | 1.95 | 13.6 | 0.138 | 0.0771 | 0.2 |
| 53 | 1.96 | 13.6 | 0.120 | 0.0772 | 0.2 |
| 54 | 1.98 | 13.6 | 0.145 | 0.0789 | 0.3 |
| 55 | 2.00 | 13.6 | 0.120 | 0.0787 | 0.2 |
| 56 | 2.02 | 13.6 | 0.111 | 0.0800 | 0.2 |
| 57 | 2.03 | 13.6 | 0.136 | 0.0803 | 0.2 |
| 58 | 2.05 | 13.6 | 0.147 | 0.0813 | 0.3 |
| 59 | 2.06 | 13.6 | 0.150 | 0.0816 | 0.3 |
| 60 | 2.08 | 13.6 | 0.140 | 0.0809 | 0.2 |
| 61 | 2.10 | 13.6 | 0.144 | 0.0817 | 0.3 |
| 62 | 2.11 | 13.6 | 0.146 | 0.0818 | 0.3 |
| 63 | 2.13 | 13.6 | 0.174 | 0.0820 | 0.4 |
| 64 | 2.15 | 13.6 | 0.159 | 0.0847 | 0.3 |
| 65 | 2.17 | 13.6 | 0.171 | 0.0854 | 0.3 |
| 66 | 2.19 | 13.6 | 0.188 | 0.0862 | 0.4 |
| 67 | 2.21 | 13.6 | 0.207 | 0.0875 | 0.6 |
| 68 | 2.23 | 13.6 | 0.197 | 0.0884 | 0.4 |
| 69 | 2.25 | 13.6 | 0.151 | 0.0891 | 0.3 |
| 70 | 2.27 | 13.6 | 0.180 | 0.0905 | 0.3 |
| 71 | 2.29 | 13.6 | 0.167 | 0.0910 | 0.3 |
| 72 | 2.31 | 13.6 | 0.166 | 0.0908 | 0.3 |
| 73 | 2.33 | 13.6 | 0.175 | 0.0917 | 0.3 |
| 74 | 2.35 | 13.6 | 0.169 | 0.0929 | 0.3 |
| 75 | 2.37 | 13.6 | 0.168 | 0.0948 | 0.3 |
| 76 | 2.39 | 13.6 | 0.187 | 0.0967 | 0.4 |
| 77 | 2.41 | 13.6 | 0.190 | 0.0991 | 0.4 |
| 78 | 2.43 | 13.6 | 0.179 | 0.1002 | 0.3 |
| 79 | 2.46 | 13.6 | 0.195 | 0.1012 | 0.5 |
| 80 | 2.48 | 13.6 | 0.178 | 0.1022 | 0.4 |
| 81 | 2.51 | 13.6 | 0.168 | 0.1041 | 0.3 |
| 82 | 2.53 | 13.6 | 0.161 | 0.1059 | 0.2 |
| 83 | 2.56 | 13.6 | 0.154 | 0.1078 | 0.2 |
| 84 | 2.58 | 13.6 | 0.165 | 0.1103 | 0.3 |
| 85 | 2.60 | 13.6 | 0.154 | 0.1115 | 0.2 |
| 86 | 2.62 | 13.6 | 0.124 | 0.1127 | 0.1 |
| 87 | 2.64 | 13.6 | 0.127 | 0.1157 | 0.1 |
| 88 | 2.66 | 13.6 | 0.160 | 0.1160 | 0.2 |
| 89 | 2.68 | 13.5 | 0.142 | 0.1192 | 0.2 |
| 90 | 2.70 | 13.5 | 0.181 | 0.1224 | 0.3 |
| 91 | 2.73 | 13.5 | 0.137 | 0.1263 | 0.1 |
| 92 | 2.75 | 13.5 | 0.133 | 0.1317 | 0.1 |
| 93 | 2.77 | 13.5 | 0.163 | 0.1351 | 0.2 |
| 94 | 2.80 | 13.5 | 0.149 | 0.1384 | 0.2 |
| 95 | 2.82 | 13.5 | 0.140 | 0.1447 | 0.2 |
| 96 | 2.84 | 13.5 | 0.157 | 0.1448 | 0.2 |
| 97 | 2.87 | 13.5 | 0.180 | 0.1503 | 0.2 |
| 98 | 2.90 | 13.5 | 0.191 | 0.1552 | 0.2 |
| 99 | 2.93 | 13.5 | 0.182 | 0.1603 | 0.2 |
| 100 | 2.96 | 13.5 | 0.185 | 0.1653 | 0.2 |
| 101 | 2.99 | 13.5 | 0.177 | 0.1677 | 0.2 |
| 102 | 3.02 | 13.5 | 0.192 | 0.1778 | 0.2 |
| 103 | 3.05 | 13.5 | 0.199 | 0.1844 | 0.2 |
| 104 | 3.08 | 13.5 | 0.179 | 0.1877 | 0.2 |
| 105 | 3.11 | 13.5 | 0.174 | 0.1905 | 0.2 |
| 106 | 3.13 | 13.5 | 0.165 | 0.2009 | 0.1 |
| 107 | 3.16 | 13.5 | 0.157 | 0.2059 | 0.1 |
| 108 | 3.18 | 13.5 | 0.200 | 0.2087 | 0.2 |
| 109 | 3.20 | 13.5 | 0.181 | 0.2190 | 0.1 |
| 110 | 3.23 | 13.5 | 0.187 | 0.2278 | 0.2 |
| 111 | 3.26 | 13.5 | 0.209 | 0.2395 | 0.2 |
| 112 | 3.29 | 13.4 | 0.195 | 0.2549 | 0.1 |
| 113 | 3.33 | 13.4 | 0.188 | 0.2605 | 0.1 |
| 114 | 3.36 | 13.4 | 0.186 | 0.2655 | 0.1 |
| 115 | 3.39 | 13.4 | 0.162 | 0.2714 | 0.1 |
| 116 | 3.42 | 13.4 | 0.184 | 0.2734 | 0.1 |
| 117 | 3.45 | 13.4 | 0.195 | 0.2689 | 0.1 |
| 118 | 3.48 | 13.4 | 0.167 | 0.2731 | 0.1 |
| 119 | 3.51 | 13.4 | 0.186 | 0.2758 | 0.1 |
| 120 | 3.55 | 13.4 | 0.168 | 0.2925 | 0.1 |
| 121 | 3.59 | 13.4 | 0.198 | 0.2871 | 0.1 |
| 122 | 3.64 | 13.4 | 0.158 | 0.2955 | 0.1 |
| 123 | 3.70 | 13.4 | 0.169 | 0.2998 | 0.1 |
| 124 | 3.80 | 13.3 | 0.122 | 0.2773 | 0.1 |
| 125 | 3.85 | 13.3 | 0.145 | 0.2989 | 0.1 |
| 126 | 3.89 | 13.3 | 0.238 | 0.3227 | 0.2 |
| 127 | 3.92 | 13.3 | 0.196 | 0.3393 | 0.1 |
| 128 | 3.95 | 13.3 | 0.161 | 0.3099 | 0.1 |
| 129 | 4.00 | 13.3 | 0.130 | 0.2997 | 0.1 |
| 130 | 4.07 | 13.3 | 0.137 | 0.2758 | 0.1 |
| 131 | 4.12 | 13.3 | 0.126 | 0.2699 | 0.1 |
| 132 | 4.17 | 13.3 | 0.332 | 0.2695 | 0.4 |
| 133 | 4.21 | 13.2 | 0.366 | 0.2618 | 0.5 |
| 134 | 4.26 | 13.2 | 0.340 | 0.2600 | 0.5 |
| 135 | 4.32 | 13.2 | 0.100 | 0.2353 | 0.1 |
| 136 | 4.39 | 13.2 | 0.128 | 0.2347 | 0.1 |
| 137 | 4.42 | 13.2 | 0.141 | 0.2702 | 0.1 |
| 138 | 4.45 | 13.2 | 0.119 | 0.2623 | 0.1 |
| 139 | 4.48 | 13.2 | 0.165 | 0.2572 | 0.1 |
| 140 | 4.52 | 13.2 | 0.319 | 0.2485 | 0.5 |
| 141 | 4.57 | 13.2 | 0.454 | 0.2436 | 1.0 |
| 142 | 4.64 | 13.1 | 0.190 | 0.2486 | 0.1 |
| 143 | 4.68 | 13.1 | 0.197 | 0.2483 | 0.2 |
| 144 | 4.72 | 13.1 | 0.100 | 0.2475 | 0.0 |
| 145 | 4.75 | 13.1 | 0.096 | 0.2384 | 0.0 |
| 146 | 4.77 | 13.1 | 0.076 | 0.2384 | 0.0 |
| 147 | 4.79 | 13.1 | 0.073 | 0.2219 | 0.0 |
| 148 | 4.87 | 13.1 | 0.326 | 0.2067 | 0.6 |
| 149 | 4.91 | 13.1 | 0.275 | 0.2063 | 0.4 |
| 150 | 4.94 | 13.1 | 0.211 | 0.2130 | 0.3 |
| 151 | 4.99 | 13.1 | 0.063 | 0.2270 | 0.0 |
| 152 | 5.01 | 13.0 | 0.101 | 0.2247 | 0.1 |
| 153 | 5.03 | 13.0 | 0.077 | 0.2281 | 0.0 |
| 154 | 5.05 | 13.0 | 0.106 | 0.2224 | 0.1 |
| 155 | 5.09 | 13.0 | 0.115 | 0.2537 | 0.1 |
| 156 | 5.13 | 13.0 | 0.094 | 0.2561 | 0.0 |
| 157 | 5.16 | 13.0 | 0.083 | 0.2715 | 0.0 |
| 158 | 5.18 | 13.0 | 0.051 | 0.3076 | 0.0 |
| 159 | 5.23 | 13.0 | 0.041 | 0.3204 | 0.0 |
| 160 | 5.25 | 13.0 | 0.055 | 0.3106 | 0.0 |
| 161 | 5.28 | 13.0 | 0.053 | 0.3123 | 0.0 |
| 162 | 5.30 | 13.0 | 0.087 | 0.2898 | 0.0 |
| 163 | 5.33 | 13.0 | 0.116 | 0.2557 | 0.1 |
| 164 | 5.35 | 12.9 | 0.061 | 0.2561 | 0.0 |
| 165 | 5.36 | 12.9 | 0.110 | 0.2526 | 0.0 |
| 166 | 5.39 | 12.9 | 0.096 | 0.2349 | 0.0 |
| 167 | 5.42 | 12.9 | 0.047 | 0.3661 | 0.0 |
| 168 | 5.46 | 12.9 | 0.060 | 0.3839 | 0.0 |
| 169 | 5.49 | 12.9 | 0.102 | 0.2956 | 0.0 |
| 170 | 5.52 | 12.9 | 0.078 | 0.3882 | 0.0 |
| 171 | 6.30 | 12.6 | 0.010 | 0.0979 | 0.0 |
| 172 | 6.36 | 12.6 | 0.008 | 0.0899 | 0.0 |
| 173 | 6.66 | 12.5 | 0.008 | 0.1015 | 0.0 |
| 174 | 6.76 | 12.5 | 0.007 | 0.1056 | 0.0 |
| 175 | 6.92 | 12.4 | 0.007 | 0.0871 | 0.0 |
| 176 | 6.97 | 12.4 | 0.007 | 0.0848 | 0.0 |
| 177 | 7.30 | 12.3 | 0.007 | 0.0927 | 0.0 |
| 178 | 7.31 | 12.3 | 0.006 | 0.0965 | 0.0 |
| 179 | 7.35 | 12.3 | 0.006 | 0.1064 | 0.0 |
| 180 | 7.44 | 12.2 | 0.007 | 0.1416 | 0.0 |

The heat capacity comes to 2.41 MJ/(m³ K), and the last column to 0.237 W/(m K). The mean mode moves at 0.19 km/s and has a width of 0.15 THz, against a mean spacing between branches of 7.45/180 = 0.041 THz. Weighted by the particle conductivity, the median speed is 1.33 km/s, the median lifetime 6.3 ps and the median mean free path 8.2 nm.

### The conductivity

Conductivities are in W/(m K). x, y and z are the Cartesian axes in which the conventional cell's unit vectors are a = (1.000, 0.008, −0.004), b = (0.187, 0.982, −0.008), c = (0.272, 0.050, 0.961).

| T (K) | xx | yy | zz | yz | xz | xy | Mean as particles | Mean between branches | Mean in total | Width ÷ frequency, capped at 100%, mean by heat capacity |
| --- | --- | --- | --- | --- | --- | --- | --- | --- | --- | --- |
| 50 | 1.984 | 2.081 | 2.020 | −0.089 | 0.127 | −0.033 | 1.834 | 0.194 | 2.028 | 0.7% |
| 100 | 1.083 | 1.102 | 1.082 | −0.086 | 0.112 | −0.064 | 0.760 | 0.330 | 1.089 | 1.5% |
| 150 | 0.851 | 0.856 | 0.842 | −0.079 | 0.100 | −0.065 | 0.486 | 0.363 | 0.850 | 2.4% |
| 200 | 0.734 | 0.735 | 0.723 | −0.070 | 0.089 | −0.062 | 0.360 | 0.371 | 0.731 | 3.2% |
| 300 | 0.607 | 0.607 | 0.598 | −0.056 | 0.072 | −0.053 | 0.237 | 0.367 | 0.604 | 4.8% |
| 400 | 0.536 | 0.536 | 0.529 | −0.046 | 0.059 | −0.046 | 0.177 | 0.356 | 0.534 | 6.3% |
| 500 | 0.489 | 0.490 | 0.484 | −0.038 | 0.050 | −0.040 | 0.142 | 0.346 | 0.488 | 7.9% |
| 600 | 0.454 | 0.457 | 0.451 | −0.032 | 0.043 | −0.035 | 0.118 | 0.336 | 0.454 | 9.5% |
| 750 | 0.417 | 0.421 | 0.416 | −0.025 | 0.035 | −0.029 | 0.094 | 0.323 | 0.418 | 11.9% |
| 900 | 0.389 | 0.394 | 0.390 | −0.019 | 0.029 | −0.025 | 0.079 | 0.313 | 0.391 | 14.3% |

At 300 K the principal values are 0.530, 0.557 and 0.725, and the terms between branches give 61% of the mean. From 300 to 600 K the mean goes as T to the power −0.41, where particles with a classical heat capacity would give −1. The value at 50 K hangs on few modes, and is the least sure.

With the heat capacity C, the mean conductivity gives the diffusivity κ/C, which sets how fast a change of temperature spreads, and the effusivity √(κC), which sets how much heat a surface takes up.

| T (K) | κ (W/(m K)) | C (MJ/(m³ K)) | Diffusivity (mm²/s) | Effusivity (W √s/(m² K)) |
| --- | --- | --- | --- | --- |
| 100 | 1.09 | 2.02 | 0.540 | 1480 |
| 300 | 0.604 | 2.41 | 0.250 | 1210 |
| 600 | 0.454 | 2.46 | 0.185 | 1060 |

### Which phonons carry it

| Frequency (THz) | Particle conductivity at 300 K (mW/(m K)) |
| --- | --- |
| 0.00 to 0.37 | 20.3 |
| 0.37 to 0.74 | 78.0 |
| 0.74 to 1.12 | 87.7 |
| 1.12 to 1.49 | 17.0 |
| 1.49 to 1.86 | 10.2 |
| 1.86 to 2.23 | 6.4 |
| 2.23 to 2.61 | 5.4 |
| 2.61 to 2.98 | 2.8 |
| 2.98 to 3.35 | 2.1 |
| 3.35 to 3.72 | 1.1 |
| 3.72 to 4.10 | 0.7 |
| 4.10 to 4.47 | 1.8 |
| 4.47 to 4.84 | 2.1 |
| 4.84 to 5.21 | 1.5 |
| 5.21 to 5.59 | 0.3 |
| 5.59 to 5.96 | 0.0 |
| 5.96 to 6.33 | 0.0 |
| 6.33 to 6.70 | 0.0 |
| 6.70 to 7.07 | 0.0 |
| 7.07 to 7.45 | 0.0 |

| Mean free path up to (nm) | Share of the particle conductivity |
| --- | --- |
| 0.12 | 0.6% |
| 0.24 | 2.7% |
| 0.48 | 8.7% |
| 0.96 | 16.0% |
| 1.9 | 23.0% |
| 3.9 | 33.5% |
| 7.7 | 48.1% |
| 15 | 65.0% |
| 31 | 94.1% |

Walls a distance L apart add a rate of about v/L to each mode. This is the mean conductivity with them, taking the terms between branches as unchanged, beside that of an isotopically pure crystal.

| T (K) | Large crystal | L = 10 nm | L = 30 nm | L = 100 nm | L = 1,000 nm | No isotopes |
| --- | --- | --- | --- | --- | --- | --- |
| 100 | 1.09 | 0.601 | 0.746 | 0.906 | 1.06 | 1.09 |
| 300 | 0.604 | 0.503 | 0.548 | 0.581 | 0.601 | 0.604 |
| 600 | 0.454 | 0.419 | 0.437 | 0.448 | 0.453 | 0.454 |

### Convergence

At 300 K, as means over directions in W/(m K):

| Run | Wave vectors | Range of the constants (Å) | As particles | Between branches | Total |
| --- | --- | --- | --- | --- | --- |
| Main | 64 | 5.63 | 0.237 | 0.367 | 0.604 |
| Coarser mesh | 27 | 5.63 | 0.214 | 0.357 | 0.571 |
| Coarser mesh and shorter range | 27 | 4.61 | 0.223 | 0.358 | 0.580 |

The bar below also uses the test against r²SCAN+rVV10 that was made for the thermal expansion, in which the potential's harmonic forces were 0.99 times DFT's, and its anharmonic ones 0.97 times.

The runs' differences give an error bar on the mean at 300 K. Where the finer mesh gives more, what a mesh misses is taken to go as its spacing. The particle part goes as the harmonic constants to the power 3.5, over the square of the cubic ones, and the coherence roughly as the root of the harmonic ones. Scaling each set to match DFT's forces gives the last two rows.

| Source | Arithmetic | Change (W/(m K)) |
| --- | --- | --- |
| Mesh, carried on to an endless one | (0.604 − 0.571)/(∛(64/27) − 1) | 0.099 |
| Range of the constants | 0.580 − 0.571 | 0.009 |
| The potential against DFT, in the particle part | 0.237 × (0.97²/0.99^3.5 − 1) | −0.006 |
| The potential against DFT, in the coherence | 0.367 × (1/√0.99 − 1) | 0.002 |

The root of the sum of their squares is 0.100 W/(m K).

A finite mesh misses the longest sound waves, and relaxation times treat collisions that keep the crystal momentum as if they resisted the flow. Both tend to make the value too low, and leaving out four-phonon scattering and defects makes it too high.

## The polymorph's values

| T (K) | Mean over directions (W/(m K)) | Share from coherence between branches | Spread among orderings |
| --- | --- | --- | --- |
| 100 | 1.21 | 28% | 0.056 |
| 200 | 0.788 | 48% | 0.026 |
| 300 | 0.640 | 58% | 0.016 |
| 600 | 0.470 | 71% | 0.0071 |
| 900 | 0.400 | 78% | 0.0041 |

At 300 K the mean is 0.64 ± 0.11 W/(m K). That bar is the mean's alone, and covers the mesh and the range of the third-order constants, and the potential's difference from DFT. It doesn't cover the harmonic supercell's size, four-phonon scattering, the shift of frequencies with temperature or defects, which may matter more.

At 300 K ordering F1-1 conducts 0.670, 0.631 and 0.661 W/(m K) along its conventional axes a, b and c. Half of its particle part comes from mean free paths under 8.4 nm, and grains of 30 nm would bring the average over the orderings down to 0.572 W/(m K).

The error bar is the weighted mean of the orderings' own, which are 0.115 for ordering F1-1 and 0.100 for ordering F1-554. This is the lattice's part alone. If it is a metal, as in the DFT that relaxed it, the electrons carry heat too and scatter the phonons, and both are left out. In ordering F1-1 44% of the rms force at 600 K isn't harmonic, so its values at that temperature and above are rough. In ordering F1-554 45% of the rms force at 600 K isn't harmonic, so its values at that temperature and above are rough. No separate long-range electric term is added to the phonons, so the splitting of longitudinal from transverse optical modes is missing at Γ and rough near it. The values are for a perfect crystal, and assume that the phase survives at each temperature.




Further known sources of error: the mesh of k-points or wave vectors.